# The insertion of one atom for S1: LiGaPdI4

Its self-consistent runs, the preliminary ones and those for corrections included. Energies and band edges depend on the cutoff and k-points, and different programs and functionals share no zero
| Program | Functional | Cutoff (eV) | Cell | Å³/atom | k-points | Energy (eV) | Pressure (GPa) | Largest force (eV/Å) |
| --- | --- | --- | --- | --- | --- | --- | --- | --- |
| VASP | r2scan+rvv10 | 600 | Li5Pd4Ga4I16 | 30.032 | 4 | −558.54287 | 0.181 | 0.3924 |
| VASP | r2scan+rvv10 (spin) | 600 | Li5Pd4Ga4I16 | 30.032 | 4 | −558.54312 | 0.176 | 0.3922 |
| VASP | r2scan+rvv10 (spin) | 600 | Li5Pd4Ga4I16 | 30.032 | 4 | −558.54317 | 0.180 | 0.3912 |
| VASP | r2scan+rvv10 | 600 | Li5Pd4Ga4I16 | 30.279 | 4 | −558.67201 | 0.020 | 0.0173 |
| VASP | r2scan+rvv10 | 600 | Li5Pd4Ga4I16 | 30.327 | 3 | −558.42883 | 0.128 | 0.3541 |
| VASP | r2scan+rvv10 (spin) | 600 | Li5Pd4Ga4I16 | 30.327 | 3 | −558.43300 | 0.129 | 0.3548 |
| VASP | r2scan+rvv10 (spin) | 600 | Li5Pd4Ga4I16 | 30.327 | 3 | −558.43299 | 0.129 | 0.3546 |
| VASP | r2scan+rvv10 | 600 | Li5Pd4Ga4I16 | 30.637 | 3 | −558.53235 | −0.033 | 0.0142 |
| VASP | r2scan+rvv10 | 600 | Li5Pd4Ga4I16 | 30.354 | 4 | −558.67330 | 0.025 | 0.0197 |
| VASP | r2scan+rvv10 (spin) | 600 | Li5Pd4Ga4I16 | 30.378 | 4 | −558.67300 | −0.011 | 0.0397 |
| VASP | r2scan+rvv10 (spin) | 600 | Li5Pd4Ga4I16 | 30.378 | 4 | −558.67296 | −0.011 | 0.0396 |
| VASP | r2scan+rvv10 | 600 | Li5Pd4Ga4I16 | 30.327 | 4 | −558.67298 | −0.011 | 0.0183 |
| VASP | r2scan+rvv10 | 600 | Li5Pd4Ga4I16 | 30.327 | 8 | −558.86679 | −0.110 | 0.0760 |
| VASP | r2scan+rvv10 | 600 | Li4Pd4Ga4I16 | 30.917 | 3 | −552.99423 | −0.025 | 0.0137 |
| VASP | r2scan+rvv10 | 600 | Li4Pd4Ga4I16 | 30.917 | 6 | −553.22687 | −0.152 | 0.0410 |
| VASP | r2scan+rvv10 | 600 | Li5Pd4Ga4I16 | 30.327 | 8 | −558.86685 | −0.103 | 0.0763 |
